# A search for the first reaction for S1: Ba2AuF7

Its self-consistent runs, the preliminary ones and those for corrections included. Energies and band edges depend on the cutoff and k-points, and different programs and functionals share no zero
| Program | Functional | Cutoff (eV) | Cell | Å³/atom | k-points | Energy (eV) | Pressure (GPa) | Largest force (eV/Å) |
| --- | --- | --- | --- | --- | --- | --- | --- | --- |
| VASP | r2scan+rvv10 (spin) | 500 | Ba1F2 | 19.762 | 10 | −45.63153 |  | 0.0000 |
| VASP | r2scan+rvv10 | 600 | Ba1F2 | 19.520 | 8 | −45.62520 | 0.014 | 0.0000 |
| VASP | r2scan+rvv10 | 600 | Ba1F2 | 19.520 | 20 | −45.62528 | −0.003 | 0.0000 |
| VASP | r2scan+rvv10 (spin) | 500 | Ba2Au4F16 | 16.713 | 6 | −343.55286 |  | 0.1483 |
| VASP | r2scan+rvv10 | 600 | Ba2Au4F16 | 15.686 | 6 | −343.65658 | 0.003 | 0.0116 |
| VASP | r2scan+rvv10 | 600 | Ba2Au4F16 | 15.686 | 14 | −343.65633 | −0.092 | 0.0125 |
| VASP | r2scan+rvv10 | 600 | C1O2 | 650.000 | 1 | −25.19197 | −0.000 | 0.0064 |
| VASP | r2scan+rvv10 | 600 | C1O2 | 650.000 | 1 | −25.19197 | −0.000 | 0.0065 |
| VASP | r2scan+rvv10 (spin) | 500 | C4O8 | 17.268 | 4 | −101.83379 |  | 0.3835 |
| VASP | r2scan+rvv10 | 600 | C4O8 | 13.412 | 4 | −102.13508 | −0.073 | 0.0234 |
| VASP | r2scan+rvv10 | 600 | C4O8 | 13.446 | 4 | −102.13466 | −0.009 | 0.0006 |
| VASP | r2scan+rvv10 | 600 | C4O8 | 13.446 | 15 | −102.13500 | −0.185 | 0.0004 |
| VASP | r2scan+rvv10 (spin) | 500 | C4O8 | 14.733 | 6 | −102.00402 |  | 0.3249 |
| VASP | r2scan+rvv10 | 600 | C4O8 | 13.441 | 4 | −102.13432 | −0.038 | 0.0099 |
| VASP | r2scan+rvv10 | 600 | C4O8 | 13.441 | 15 | −102.13514 | −0.208 | 0.0097 |
| VASP | r2scan+rvv10 (spin) | 500 | C2O4 | 14.759 | 18 | −50.96311 |  | 0.3321 |
| VASP | r2scan+rvv10 | 600 | C2O4 | 13.429 | 15 | −51.01568 | −0.078 | 0.0307 |
| VASP | r2scan+rvv10 | 600 | C2O4 | 13.429 | 60 | −51.01582 | −0.232 | 0.0301 |
| VASP | r2scan+rvv10 (spin) | 500 | C2F8 | 15.412 | 13 | −62.23795 |  | 0.0774 |
| VASP | r2scan+rvv10 | 600 | C2F8 | 11.809 | 9 | −62.41822 | −0.097 | 0.0255 |
| VASP | r2scan+rvv10 | 600 | C2F8 | 11.831 | 12 | −62.41844 | −0.006 | 0.0048 |
| VASP | r2scan+rvv10 | 600 | C2F8 | 11.831 | 57 | −62.41857 | −0.132 | 0.0049 |
| VASP | r2scan+rvv10 (spin) | 500 | Au6C4O16 | 13.852 | 8 | −445.57675 |  | 0.2682 |
| VASP | r2scan+rvv10 (spin) | 600 | Au6C4O16 | 13.225 | 10 | −445.93893 | −0.020 | 0.0281 |
| VASP | r2scan+rvv10 (spin) | 600 | Au6C4O16 | 13.238 | 10 | −445.93981 | −0.015 | 0.0065 |
| VASP | r2scan+rvv10 | 500 | Au6C4O16 | 13.238 | 18 | −445.77972 |  | 0.1619 |
| VASP | r2scan+rvv10 (spin) | 500 | Au6C4O16 | 13.238 | 18 | −445.86642 |  | 0.0370 |
| VASP | r2scan+rvv10 (spin) | 500 | Au6C4O16 | 13.238 | 18 | −445.87707 |  | 0.0349 |
| VASP | r2scan+rvv10 (spin) | 500 | Au6C4O16 | 13.238 | 18 | −445.87707 |  | 0.0357 |
| VASP | r2scan+rvv10 (spin) | 500 | Au6C4O16 | 13.238 | 18 | −445.86641 |  | 0.0410 |
| VASP | r2scan+rvv10 (spin) | 500 | Au6C4O16 | 13.238 | 18 | −445.77973 |  | 0.1625 |
| VASP | r2scan+rvv10 (spin) | 600 | Au6C4O16 | 13.238 | 22 | −445.95055 | −0.132 | 0.0334 |
| VASP | r2scan+rvv10 (spin) | 500 | Au6C4O16 | 13.852 | 15 | −445.58916 |  | 0.2600 |
| VASP | r2scan+rvv10 (spin) | 500 | Au6C4O16 | 13.852 | 15 | −445.58370 |  | 0.2768 |
| VASP | r2scan+rvv10 (spin) | 500 | Au6C4O16 | 13.852 | 15 | −445.58370 |  | 0.2753 |
| VASP | r2scan+rvv10 (spin) | 500 | Au6C4O16 | 13.852 | 15 | −445.58920 |  | 0.2645 |
| VASP | r2scan+rvv10 (spin) | 600 | Au6C4O16 | 13.221 | 10 | −445.95013 | 0.010 | 0.0371 |
| VASP | r2scan+rvv10 (spin) | 600 | Au6C4O16 | 13.224 | 8 | −445.94894 | −0.038 | 0.0084 |
